# Tests for magnetic moments: CsNa5O3

The nominal charges in CsNa5O3 are Cs +1, Na +1 and O -2.

Our DFT code, spin-polarised r²SCAN, polymorph S5 (state S13), seeded moments: parallel (some lines and columns)
Crystal: 18 atoms, lattice volume = 296.437 Å³
Starting moments: Σ|m| = 18 μB on 18 of 18 sites
SCF iter   1: F=-29668.227508 eV  dr2=1.60e1  M=0.125 μB ∫|m|=2.544 μB
SCF iter   2: F=-29676.195083 eV  dr2=3.65e0  M=0.000 μB ∫|m|=1.840 μB
SCF iter  10: F=-29677.380174 eV  dr2=1.00e-4  M=0.000 μB ∫|m|=0.056 μB
SCF iter  19: F=-29677.380455 eV  dr2=1.48e-11  M=0.000 μB ∫|m|=0.000 μB
SCF converged after 19 iterations
Magnetization: 0.0000 μB (72.0000 up, 72.0000 down)
Absolute magnetization: 0.0000 μB (∫|ρ↑−ρ↓|, with the PAW one-centre terms)
E sigma→0 (E₀):  -29677.380455 eV

Our DFT code, spin-polarised r²SCAN, polymorph S5 (state S13), seeded moments: opposed 1 (some lines and columns)
Crystal: 18 atoms, lattice volume = 296.437 Å³
Starting moments: Σ|m| = 18 μB on 18 of 18 sites
SCF iter   1: F=-29667.622401 eV  dr2=1.64e1  M=0.125 μB ∫|m|=3.027 μB
SCF iter   2: F=-29675.997726 eV  dr2=3.66e0  M=0.000 μB ∫|m|=2.307 μB
SCF iter  11: F=-29677.380378 eV  dr2=8.20e-5  M=0.000 μB ∫|m|=0.015 μB
SCF iter  20: F=-29677.380455 eV  dr2=4.10e-12  M=0.000 μB ∫|m|=0.000 μB
SCF converged after 20 iterations
Magnetization: 0.0000 μB (72.0000 up, 72.0000 down)
Absolute magnetization: 0.0000 μB (∫|ρ↑−ρ↓|, with the PAW one-centre terms)
E sigma→0 (E₀):  -29677.380455 eV

Our DFT code, spin-polarised r²SCAN, polymorph S5 (state S13), seeded moments: opposed 2 (some lines and columns)
Crystal: 18 atoms, lattice volume = 296.437 Å³
Starting moments: Σ|m| = 18 μB on 18 of 18 sites
SCF iter   1: F=-29667.363809 eV  dr2=1.66e1  M=-0.019 μB ∫|m|=2.839 μB
SCF iter   2: F=-29675.525918 eV  dr2=4.47e0  M=0.000 μB ∫|m|=2.137 μB
SCF iter  11: F=-29677.379599 eV  dr2=1.68e-6  M=0.000 μB ∫|m|=0.107 μB
SCF iter  20: F=-29677.380455 eV  dr2=2.35e-12  M=0.000 μB ∫|m|=0.000 μB
SCF converged after 20 iterations
Magnetization: 0.0000 μB (72.0000 up, 72.0000 down)
Absolute magnetization: 0.0000 μB (∫|ρ↑−ρ↓|, with the PAW one-centre terms)
E sigma→0 (E₀):  -29677.380455 eV

Our DFT code, spin-polarised r²SCAN, polymorph S18, seeded moments: parallel (some lines and columns)
Crystal: 18 atoms, lattice volume = 296.046 Å³
Starting moments: Σ|m| = 18 μB on 18 of 18 sites
SCF iter   1: F=-29667.284488 eV  dr2=1.72e1  M=0.222 μB ∫|m|=2.480 μB
SCF iter   2: F=-29676.018916 eV  dr2=3.86e0  M=0.000 μB ∫|m|=1.819 μB
SCF iter  10: F=-29677.352117 eV  dr2=1.34e-4  M=0.000 μB ∫|m|=0.046 μB
SCF iter  19: F=-29677.352358 eV  dr2=1.64e-11  M=0.000 μB ∫|m|=0.000 μB
SCF converged after 19 iterations
Magnetization: 0.0000 μB (72.0000 up, 72.0000 down)
Absolute magnetization: 0.0000 μB (∫|ρ↑−ρ↓|, with the PAW one-centre terms)
E sigma→0 (E₀):  -29677.352358 eV

Our DFT code, spin-polarised r²SCAN, polymorph S18, seeded moments: opposed 1 (some lines and columns)
Crystal: 18 atoms, lattice volume = 296.046 Å³
Starting moments: Σ|m| = 18 μB on 18 of 18 sites
SCF iter   1: F=-29667.283958 eV  dr2=1.70e1  M=0.019 μB ∫|m|=2.997 μB
SCF iter   2: F=-29675.785868 eV  dr2=3.87e0  M=0.000 μB ∫|m|=2.305 μB
SCF iter  10: F=-29677.351940 eV  dr2=1.89e-4  M=0.000 μB ∫|m|=0.064 μB
SCF iter  19: F=-29677.352358 eV  dr2=1.33e-11  M=0.000 μB ∫|m|=0.000 μB
SCF converged after 19 iterations
Magnetization: 0.0000 μB (72.0000 up, 72.0000 down)
Absolute magnetization: 0.0000 μB (∫|ρ↑−ρ↓|, with the PAW one-centre terms)
E sigma→0 (E₀):  -29677.352358 eV

Our DFT code, spin-polarised r²SCAN, polymorph S18, seeded moments: opposed 2 (some lines and columns)
Crystal: 18 atoms, lattice volume = 296.046 Å³
Starting moments: Σ|m| = 18 μB on 18 of 18 sites
SCF iter   1: F=-29666.867273 eV  dr2=1.74e1  M=0.133 μB ∫|m|=2.806 μB
SCF iter   2: F=-29675.841391 eV  dr2=3.85e0  M=0.000 μB ∫|m|=2.134 μB
SCF iter  11: F=-29677.352264 eV  dr2=9.67e-5  M=0.000 μB ∫|m|=0.018 μB
SCF iter  20: F=-29677.352358 eV  dr2=9.74e-12  M=0.000 μB ∫|m|=0.000 μB
SCF converged after 20 iterations
Magnetization: 0.0000 μB (72.0000 up, 72.0000 down)
Absolute magnetization: 0.0000 μB (∫|ρ↑−ρ↓|, with the PAW one-centre terms)
E sigma→0 (E₀):  -29677.352358 eV

Our DFT code, spin-polarised r²SCAN, polymorph S3 (state S2), seeded moments: parallel (some lines and columns)
Crystal: 18 atoms, lattice volume = 297.232 Å³
Starting moments: Σ|m| = 18 μB on 18 of 18 sites
SCF iter   1: F=-29668.223895 eV  dr2=1.61e1  M=0.125 μB ∫|m|=2.544 μB
SCF iter   2: F=-29676.173068 eV  dr2=3.69e0  M=0.000 μB ∫|m|=1.838 μB
SCF iter  10: F=-29677.380388 eV  dr2=1.19e-4  M=0.000 μB ∫|m|=0.052 μB
SCF iter  19: F=-29677.380655 eV  dr2=1.75e-11  M=0.000 μB ∫|m|=0.000 μB
SCF converged after 19 iterations
Magnetization: 0.0000 μB (72.0000 up, 72.0000 down)
Absolute magnetization: 0.0000 μB (∫|ρ↑−ρ↓|, with the PAW one-centre terms)
E sigma→0 (E₀):  -29677.380655 eV

Our DFT code, spin-polarised r²SCAN, polymorph S3 (state S2), seeded moments: opposed 1 (some lines and columns)
Crystal: 18 atoms, lattice volume = 297.232 Å³
Starting moments: Σ|m| = 18 μB on 18 of 18 sites
SCF iter   1: F=-29667.641879 eV  dr2=1.64e1  M=0.018 μB ∫|m|=2.975 μB
SCF iter   2: F=-29675.992730 eV  dr2=3.69e0  M=0.000 μB ∫|m|=2.264 μB
SCF iter  10: F=-29677.380200 eV  dr2=1.68e-4  M=0.000 μB ∫|m|=0.070 μB
SCF iter  19: F=-29677.380655 eV  dr2=2.19e-11  M=0.000 μB ∫|m|=0.000 μB
SCF converged after 19 iterations
Magnetization: 0.0000 μB (72.0000 up, 72.0000 down)
Absolute magnetization: 0.0000 μB (∫|ρ↑−ρ↓|, with the PAW one-centre terms)
E sigma→0 (E₀):  -29677.380655 eV

Our DFT code, spin-polarised r²SCAN, polymorph S3 (state S2), seeded moments: opposed 2 (some lines and columns)
Crystal: 18 atoms, lattice volume = 297.232 Å³
Starting moments: Σ|m| = 18 μB on 18 of 18 sites
SCF iter   1: F=-29667.242131 eV  dr2=1.68e1  M=-0.082 μB ∫|m|=2.817 μB
SCF iter   2: F=-29676.050232 eV  dr2=3.69e0  M=0.000 μB ∫|m|=2.085 μB
SCF iter  10: F=-29677.380249 eV  dr2=1.65e-4  M=0.000 μB ∫|m|=0.064 μB
SCF iter  19: F=-29677.380655 eV  dr2=1.31e-11  M=0.000 μB ∫|m|=0.000 μB
SCF converged after 19 iterations
Magnetization: 0.0000 μB (72.0000 up, 72.0000 down)
Absolute magnetization: 0.0000 μB (∫|ρ↑−ρ↓|, with the PAW one-centre terms)
E sigma→0 (E₀):  -29677.380655 eV

Our DFT code, spin-polarised r²SCAN, polymorph S30, seeded moments: parallel (some lines and columns)
Crystal: 54 atoms, lattice volume = 899.229 Å³
Starting moments: Σ|m| = 54 μB on 54 of 54 sites
SCF iter   1: F=-89004.238565 eV  dr2=4.84e1  M=0.334 μB ∫|m|=7.663 μB
SCF iter   2: F=-89028.196726 eV  dr2=1.11e1  M=0.000 μB ∫|m|=5.544 μB
SCF iter  10: F=-89031.769555 eV  dr2=3.65e-4  M=0.000 μB ∫|m|=0.151 μB
SCF iter  19: F=-89031.770324 eV  dr2=4.32e-11  M=0.000 μB ∫|m|=0.000 μB
SCF converged after 19 iterations
Magnetization: 0.0000 μB (216.0000 up, 216.0000 down)
Absolute magnetization: 0.0000 μB (∫|ρ↑−ρ↓|, with the PAW one-centre terms)
E sigma→0 (E₀):  -89031.770324 eV

Our DFT code, spin-polarised r²SCAN, polymorph S30, seeded moments: opposed 1 (some lines and columns)
Crystal: 54 atoms, lattice volume = 899.229 Å³
Starting moments: Σ|m| = 54 μB on 54 of 54 sites
SCF iter   1: F=-89000.506224 eV  dr2=5.12e1  M=-0.064 μB ∫|m|=8.891 μB
SCF iter   2: F=-89026.490610 eV  dr2=1.30e1  M=0.000 μB ∫|m|=6.689 μB
SCF iter  11: F=-89031.768325 eV  dr2=8.70e-6  M=0.000 μB ∫|m|=0.284 μB
SCF iter  20: F=-89031.770324 eV  dr2=1.30e-11  M=0.000 μB ∫|m|=0.000 μB
SCF converged after 20 iterations
Magnetization: 0.0000 μB (216.0000 up, 216.0000 down)
Absolute magnetization: 0.0000 μB (∫|ρ↑−ρ↓|, with the PAW one-centre terms)
E sigma→0 (E₀):  -89031.770324 eV

Our DFT code, spin-polarised r²SCAN, polymorph S30, seeded moments: opposed 2 (some lines and columns)
Crystal: 54 atoms, lattice volume = 899.229 Å³
Starting moments: Σ|m| = 54 μB on 54 of 54 sites
SCF iter   1: F=-89000.385676 eV  dr2=5.14e1  M=-0.250 μB ∫|m|=8.531 μB
SCF iter   2: F=-89026.691172 eV  dr2=1.28e1  M=0.000 μB ∫|m|=6.370 μB
SCF iter  11: F=-89031.769012 eV  dr2=2.43e-5  M=0.000 μB ∫|m|=0.226 μB
SCF iter  20: F=-89031.770324 eV  dr2=1.88e-11  M=0.000 μB ∫|m|=0.000 μB
SCF converged after 20 iterations
Magnetization: 0.0000 μB (216.0000 up, 216.0000 down)
Absolute magnetization: 0.0000 μB (∫|ρ↑−ρ↓|, with the PAW one-centre terms)
E sigma→0 (E₀):  -89031.770324 eV

Our DFT code, spin-polarised r²SCAN, polymorph S31, seeded moments: parallel (some lines and columns)
Crystal: 54 atoms, lattice volume = 901.291 Å³
Starting moments: Σ|m| = 54 μB on 54 of 54 sites
SCF iter   1: F=-89004.232715 eV  dr2=4.85e1  M=0.333 μB ∫|m|=7.666 μB
SCF iter   2: F=-89028.150423 eV  dr2=1.12e1  M=0.000 μB ∫|m|=5.544 μB
SCF iter  10: F=-89031.767473 eV  dr2=3.59e-4  M=0.000 μB ∫|m|=0.155 μB
SCF iter  19: F=-89031.768269 eV  dr2=4.23e-11  M=0.000 μB ∫|m|=0.000 μB
SCF converged after 19 iterations
Magnetization: 0.0000 μB (216.0000 up, 216.0000 down)
Absolute magnetization: 0.0000 μB (∫|ρ↑−ρ↓|, with the PAW one-centre terms)
E sigma→0 (E₀):  -89031.768269 eV

Our DFT code, spin-polarised r²SCAN, polymorph S31, seeded moments: opposed 1 (some lines and columns)
Crystal: 54 atoms, lattice volume = 901.291 Å³
Starting moments: Σ|m| = 54 μB on 54 of 54 sites
SCF iter   1: F=-89001.029656 eV  dr2=5.07e1  M=0.159 μB ∫|m|=8.651 μB
SCF iter   2: F=-89026.467614 eV  dr2=1.31e1  M=0.000 μB ∫|m|=6.537 μB
SCF iter  11: F=-89031.766018 eV  dr2=7.69e-6  M=0.000 μB ∫|m|=0.298 μB
SCF iter  20: F=-89031.768269 eV  dr2=2.15e-11  M=0.000 μB ∫|m|=0.000 μB
SCF converged after 20 iterations
Magnetization: 0.0000 μB (216.0000 up, 216.0000 down)
Absolute magnetization: 0.0000 μB (∫|ρ↑−ρ↓|, with the PAW one-centre terms)
E sigma→0 (E₀):  -89031.768269 eV

Our DFT code, spin-polarised r²SCAN, polymorph S31, seeded moments: opposed 2 (some lines and columns)
Crystal: 54 atoms, lattice volume = 901.291 Å³
Starting moments: Σ|m| = 54 μB on 54 of 54 sites
SCF iter   1: F=-89001.323318 eV  dr2=5.05e1  M=-0.329 μB ∫|m|=8.626 μB
SCF iter   2: F=-89027.699034 eV  dr2=1.12e1  M=0.000 μB ∫|m|=6.405 μB
SCF iter  10: F=-89031.766894 eV  dr2=5.00e-4  M=0.000 μB ∫|m|=0.208 μB
SCF iter  19: F=-89031.768269 eV  dr2=3.93e-11  M=0.000 μB ∫|m|=0.000 μB
SCF converged after 19 iterations
Magnetization: 0.0000 μB (216.0000 up, 216.0000 down)
Absolute magnetization: 0.0001 μB (∫|ρ↑−ρ↓|, with the PAW one-centre terms)
E sigma→0 (E₀):  -89031.768269 eV

Our DFT code, spin-polarised r²SCAN, polymorph S5, seeded moments: parallel (some lines and columns)
Crystal: 18 atoms, lattice volume = 296.722 Å³
Starting moments: Σ|m| = 18 μB on 18 of 18 sites
SCF iter   1: F=-29668.187917 eV  dr2=1.61e1  M=0.125 μB ∫|m|=2.550 μB
SCF iter   2: F=-29676.200584 eV  dr2=3.64e0  M=0.000 μB ∫|m|=1.843 μB
SCF iter  10: F=-29677.382067 eV  dr2=1.05e-4  M=0.000 μB ∫|m|=0.055 μB
SCF iter  19: F=-29677.382343 eV  dr2=1.46e-11  M=0.000 μB ∫|m|=0.000 μB
SCF converged after 19 iterations
Magnetization: 0.0000 μB (72.0000 up, 72.0000 down)
Absolute magnetization: 0.0000 μB (∫|ρ↑−ρ↓|, with the PAW one-centre terms)
E sigma→0 (E₀):  -29677.382343 eV

Our DFT code, spin-polarised r²SCAN, polymorph S5, seeded moments: opposed 1 (some lines and columns)
Crystal: 18 atoms, lattice volume = 296.722 Å³
Starting moments: Σ|m| = 18 μB on 18 of 18 sites
SCF iter   1: F=-29667.354930 eV  dr2=1.67e1  M=-0.023 μB ∫|m|=2.875 μB
SCF iter   2: F=-29675.514783 eV  dr2=4.47e0  M=0.000 μB ∫|m|=2.184 μB
SCF iter  10: F=-29677.382002 eV  dr2=3.64e-4  M=0.000 μB ∫|m|=0.037 μB
SCF iter  19: F=-29677.382343 eV  dr2=1.51e-11  M=0.000 μB ∫|m|=0.000 μB
SCF converged after 19 iterations
Magnetization: 0.0000 μB (72.0000 up, 72.0000 down)
Absolute magnetization: 0.0000 μB (∫|ρ↑−ρ↓|, with the PAW one-centre terms)
E sigma→0 (E₀):  -29677.382343 eV

Our DFT code, spin-polarised r²SCAN, polymorph S5, seeded moments: opposed 2 (some lines and columns)
Crystal: 18 atoms, lattice volume = 296.722 Å³
Starting moments: Σ|m| = 18 μB on 18 of 18 sites
SCF iter   1: F=-29667.168393 eV  dr2=1.68e1  M=-0.005 μB ∫|m|=2.830 μB
SCF iter   2: F=-29676.071981 eV  dr2=3.63e0  M=0.000 μB ∫|m|=2.110 μB
SCF iter  10: F=-29677.382006 eV  dr2=1.96e-4  M=0.000 μB ∫|m|=0.054 μB
SCF iter  19: F=-29677.382343 eV  dr2=9.21e-12  M=0.000 μB ∫|m|=0.000 μB
SCF converged after 19 iterations
Magnetization: 0.0000 μB (72.0000 up, 72.0000 down)
Absolute magnetization: 0.0000 μB (∫|ρ↑−ρ↓|, with the PAW one-centre terms)
E sigma→0 (E₀):  -29677.382343 eV
